# A search for the first reaction for S1: Er3Al4O4F13

Its self-consistent runs, the preliminary ones and those for corrections included. Energies and band edges depend on the cutoff and k-points, and different programs and functionals share no zero
| Program | Functional | Cutoff (eV) | Cell | Å³/atom | k-points | Energy (eV) | Pressure (GPa) | Largest force (eV/Å) |
| --- | --- | --- | --- | --- | --- | --- | --- | --- |
| VASP | r2scan+rvv10 (spin) | 500 | Al2F6 | 10.828 | 13 | −61.48663 |  | 0.0070 |
| VASP | r2scan+rvv10 | 600 | Al2F6 | 10.349 | 10 | −61.48807 | 0.080 | 0.0012 |
| VASP | r2scan+rvv10 | 600 | Al2F6 | 10.349 | 40 | −61.48835 | 0.126 | 0.0000 |
| VASP | r2scan+rvv10 (spin) | 500 | Al4O6 | 8.514 | 13 | −95.09788 |  | 0.0292 |
| VASP | r2scan+rvv10 | 600 | Al4O6 | 8.441 | 10 | −95.10422 | 0.030 | 0.0027 |
| VASP | r2scan+rvv10 | 600 | Al4O6 | 8.441 | 32 | −95.10554 | 0.064 | 0.0028 |
| VASP | r2scan+rvv10 (spin) | 500 | Al8Si38 | 24.533 | 4 | −370.26251 |  | 0.3485 |
| VASP | r2scan+rvv10 | 600 | Al8Si38 | 22.919 | 6 | −370.96635 | −0.011 | 0.0397 |
| VASP | r2scan+rvv10 | 600 | Al8Si38 | 22.934 | 7 | −370.87385 | 0.016 | 0.0271 |
| VASP | r2scan+rvv10 | 600 | Al8Si38 | 22.934 | 26 | −370.86269 | 0.013 | 0.0532 |
| VASP | r2scan+rvv10 (spin) | 500 | Al8Si4O16F8 | 9.548 | 9 | −328.29726 |  | 0.1015 |
| VASP | r2scan+rvv10 | 600 | Al8Si4O16F8 | 9.452 | 6 | −328.31450 | −0.037 | 0.0089 |
| VASP | r2scan+rvv10 | 600 | Al8Si4O16F8 | 9.452 | 18 | −328.31564 | −0.020 | 0.0086 |
